# A search for the full decomposition for F1-1: Na15TaVSbO15

Its self-consistent runs, the preliminary ones and those for corrections included. Energies and band edges depend on the cutoff and k-points, and different programs and functionals share no zero
| Program | Functional | Cutoff (eV) | Cell | Å³/atom | k-points | Energy (eV) | Pressure (GPa) | Largest force (eV/Å) |
| --- | --- | --- | --- | --- | --- | --- | --- | --- |
| VASP | r2scan+rvv10 (spin) | 500 | Na2O1 | 13.767 | 10 | −16.54426 |  | 0.0000 |
| VASP | r2scan+rvv10 | 600 | Na2O1 | 13.576 | 8 | −16.54384 | −0.016 | 0.0000 |
| VASP | r2scan+rvv10 | 600 | Na2O1 | 13.576 | 29 | −16.54560 | 0.182 | 0.0000 |
| VASP | r2scan+rvv10 (spin) | 500 | Na10Sb2O10 | 13.787 | 8 | −179.69663 |  | 0.0956 |
| VASP | r2scan+rvv10 | 600 | Na10Sb2O10 | 13.542 | 6 | −179.70047 | 0.100 | 0.0155 |
| VASP | r2scan+rvv10 | 600 | Na10Sb2O10 | 13.542 | 22 | −179.70322 | 0.138 | 0.0232 |
| VASP | r2scan+rvv10 (spin) | 500 | Na12Ta4O16 | 12.094 | 8 | −416.73594 |  | 0.1168 |
| VASP | r2scan+rvv10 | 600 | Na12Ta4O16 | 11.899 | 6 | −416.77790 | −0.014 | 0.0225 |
| VASP | r2scan+rvv10 | 600 | Na12Ta4O16 | 11.899 | 24 | −416.77931 | −0.016 | 0.0216 |
| VASP | r2scan+rvv10 (spin) | 500 | Na20V4O20 | 14.091 | 5 | −337.13320 |  | 0.4589 |
| VASP | r2scan+rvv10 | 600 | Na20V4O20 | 13.364 | 4 | −337.52496 | 0.076 | 0.0226 |
| VASP | r2scan+rvv10 | 600 | Na20V4O20 | 13.364 | 15 | −337.52640 | 0.158 | 0.0213 |
| VASP | r2scan+rvv10 (spin) | 500 | Na6Sb2 | 29.037 | 8 | −74.83797 |  | 0.0082 |
| VASP | r2scan+rvv10 | 600 | Na6Sb2 | 28.622 | 8 | −74.84771 | −0.001 | 0.0018 |
| VASP | r2scan+rvv10 | 600 | Na6Sb2 | 28.622 | 21 | −74.87872 | 0.055 | 0.0012 |
| VASP | r2scan+rvv10 (spin) | 500 | Ta2V4 | 14.876 | 8 | −165.28641 |  | 0.0000 |
| VASP | r2scan+rvv10 (spin) | 600 | Ta2V4 | 14.813 | 10 | −165.37999 | 0.058 | 0.0000 |
| VASP | r2scan+rvv10 (spin) | 600 | Ta2V4 | 14.820 | 10 | −165.37960 | −0.022 | 0.0000 |
| VASP | r2scan+rvv10 | 500 | Ta2V4 | 14.813 | 20 | −165.30993 |  | 0.0000 |
| VASP | r2scan+rvv10 (spin) | 500 | Ta2V4 | 14.813 | 20 | −165.30998 |  | 0.0000 |
| VASP | r2scan+rvv10 (spin) | 500 | Ta2V4 | 14.813 | 20 | −165.31018 |  | 0.0000 |
| VASP | r2scan+rvv10 (spin) | 500 | Ta2V4 | 14.813 | 40 | −165.30989 |  | 0.0000 |
| VASP | r2scan+rvv10 (spin) | 500 | Ta4V8 | 14.813 | 32 | −330.61939 |  | 0.0020 |
| VASP | r2scan+rvv10 (spin) | 500 | Ta2V4 | 14.813 | 22 | −165.30975 |  | 0.0000 |
| VASP | r2scan+rvv10 (spin) | 500 | Ta2V4 | 14.813 | 22 | −165.30979 |  | 0.0000 |
| VASP | r2scan+rvv10 (spin) | 600 | Ta2V4 | 14.813 | 29 | −165.37267 | −0.095 | 0.0000 |
